# The study of a defect for S2: Dy5Al2N3F12

Its self-consistent runs, the preliminary ones and those for corrections included. Energies and band edges depend on the cutoff and k-points, and different programs and functionals share no zero. A gap that is reported also takes in k-points off these meshes
| Program | Functional | Cutoff (eV) | Cell | Å³/atom | k-points | Energy (eV) | Band edges on its mesh (eV) | Pressure (GPa) | Largest force (eV/Å) |
| --- | --- | --- | --- | --- | --- | --- | --- | --- | --- |
| VASP | r2scan (4f in the core) | 600 | Dy10Al4N6F24 | 13.212 | 13 | −635.67723 |  | 1.029 | 0.0504 |
| VASP | r2scan (4f in the core) | 600 | Dy10Al4N6F24 | 13.212 | 42 | −635.67736 |  | 1.028 | 0.0504 |
| VASP | r2scan (4f in the core) | 600 | Dy10Al4N6F24 | 13.212 | 42 | −635.67736 |  | 1.025 | 0.0498 |
| Our DFT code | hse06 (4f in the core) | 500 | Dy10Al4N6F24 | 13.212 | 6 | −85226.67845 | 7.3259 12.2024 |  |  |
| VASP | r2scan (4f in the core) | 600 | Dy10Al4N6F24 | 13.212 | 22 | −635.67739 |  | 1.028 | 0.0503 |
| VASP | r2scan (4f in the core) | 420 | Dy10Al4N6F24 | 13.212 | 22 | −635.91773 |  | −3.817 | 0.0456 |
| VASP | r2scan+rvv10 (4f in the core) | 420 | Dy10Al4N6F24 | 13.212 | 22 | −626.50061 |  | −4.901 | 0.0532 |
| VASP | hse06 (4f in the core) | 420 | Dy10Al4N6F24 | 13.212 | 2 | −359.43150 |  |  |  |
| Our DFT code | hse06 (4f in the core) | 500 | Dy10Al4N6F24 | 13.212 | 2 | −85226.58828 | 7.3208 12.2095 |  |  |
| Our DFT code | pbesol (4f in the core) | 500 | Dy10Al4N6F24 | 13.212 | 13 | −102483.80758 | 7.8111 11.1837 | −0.093 | 0.2563 |
| Our DFT code | pbesol (4f in the core) | 500 | Dy10Al4N6F24 | 13.212 | 42 | −102483.80759 | 7.8123 11.1837 | −0.093 | 0.2563 |
| Our DFT code | pbesol (4f in the core) | 500 | Dy10Al4N6F24 | 13.212 | 42 | −102483.80759 | 7.8123 11.1837 |  |  |
| Our DFT code | pbesol (4f in the core) | 500 | Dy10Al4N6F24 | 13.212 | 13 | −102483.80758 | 7.8111 11.1837 |  |  |
| VASP | r2scan+rvv10 | 420 | Al1 | 15.904 | 120 | −6.67245 |  | −0.493 | 0.0000 |
| VASP | r2scan+rvv10 (4f in the core) | 420 | Dy2 | 31.970 | 95 | −63.45325 |  | −0.460 | 0.0000 |
| VASP | r2scan+rvv10 | 420 | N2 | 764.940 | 1 | −17.72354 |  | 0.018 | 2.9433 |
| VASP | r2scan+rvv10 (spin) | 500 | Al2N2 | 10.408 | 21 | −38.05245 |  |  | 0.0016 |
| VASP | r2scan+rvv10 | 600 | Al2N2 | 10.348 | 15 | −38.04971 |  | 0.057 | 0.0006 |
| VASP | r2scan+rvv10 | 600 | Al2N2 | 10.348 | 56 | −38.05494 |  | 0.065 | 0.0033 |
| VASP | r2scan+rvv10 (spin, 4f in the core) | 500 | Dy2Al4 | 19.892 | 8 | −93.77118 |  |  | 0.0000 |
| VASP | r2scan+rvv10 (4f in the core) | 600 | Dy2Al4 | 19.939 | 8 | −93.77164 |  | −0.011 | 0.0000 |
| VASP | r2scan+rvv10 (spin, 4f in the core) | 500 | Dy2Al4 | 19.939 | 16 | −93.70263 |  |  | 0.0000 |
| VASP | r2scan+rvv10 (4f in the core) | 500 | Dy2Al4 | 19.939 | 16 | −93.70263 |  |  | 0.0000 |
| VASP | r2scan+rvv10 (4f in the core) | 600 | Dy2Al4 | 19.939 | 20 | −93.69195 |  | −0.332 | 0.0000 |

Its other runs
| Program | Run | Functional | Cutoff or basis | Atoms | k-mesh | Charge | Energy (eV) | Levels round the gap (eV) |
| --- | --- | --- | --- | --- | --- | --- | --- | --- |
| VASP | supercell | pbesol | 420 eV | 88 | one point |  | −623.89609 | 2.137 2.618 6.359 6.385 |
| VASP | supercell | pbesol | 420 eV | 87 | one point | +1 | −620.39576 | 2.123 2.569 6.245 6.318 |
| VASP | supercell | pbesol | 420 eV | 87 | one point | +1 | −620.84192 | 2.131 2.640 6.240 6.295 |
| VASP | supercell | pbesol | 420 eV | 87 | one point | +1 | −620.90723 | 2.080 2.558 6.039 6.302 |
| VASP | supercell | pbesol | 420 eV | 87 | one point | -1 | −610.80381 | 2.672 4.524 6.229 6.418 |
| VASP | supercell | pbesol | 420 eV | 87 | one point | -1 | −610.80605 | 2.676 4.538 6.231 6.421 |
| VASP | supercell | pbesol | 420 eV | 87 | one point | -3 | −598.66594 | 4.538 5.954 6.279 6.445 |
| VASP | supercell | pbesol | 420 eV | 87 | one point | -3 | −598.66577 | 4.544 5.957 6.285 6.450 |
| VASP | supercell | pbesol | 420 eV | 87 | one point | -2 | −604.76871 | 4.364 5.790 6.288 6.447; 2.694 4.617 6.197 6.430 |
| VASP | supercell | pbesol | 420 eV | 87 | one point | -2 | −604.77160 | 4.384 5.786 6.275 6.449; 2.673 4.639 6.185 6.414 |
| VASP | supercell | pbesol | 420 eV | 87 | one point | -2 | −604.76890 | 4.370 5.811 6.291 6.446; 2.690 4.620 6.204 6.434 |
| VASP | supercell | pbesol | 420 eV | 87 | one point |  | −615.73659 | 2.564 4.457 6.245 6.365; 2.074 2.575 5.493 6.305 |
| VASP | supercell | pbesol | 420 eV | 87 | one point |  | −615.73288 | 2.558 4.442 6.237 6.367; 2.076 2.568 5.484 6.300 |
| VASP | supercell | pbesol | 420 eV | 87 | one point |  | −615.73608 | 2.570 4.474 6.247 6.366; 2.075 2.581 5.506 6.306 |
| VASP | supercell | r2scan+rvv10 | 420 eV | 88 | one point |  | −1252.96438 | 2.021 2.491 6.710 6.767 |
| VASP | supercell | r2scan+rvv10 | 420 eV | 87 | one point | +1 | −1248.61792 | 1.956 2.408 6.296 6.649 |
| VASP | supercell | r2scan+rvv10 | 420 eV | 87 | one point | -1 | −1238.35961 | 2.485 4.534 6.538 6.723 |
| VASP | supercell | r2scan+rvv10 | 420 eV | 87 | one point | -3 | −1225.83513 | 4.614 6.102 6.601 6.710 |
| VASP | supercell | r2scan+rvv10 | 420 eV | 87 | one point | -2 | −1232.24281 | 4.376 5.699 6.615 6.743; 2.523 4.718 6.556 6.741 |
| VASP | supercell | r2scan+rvv10 | 420 eV | 87 | one point |  | −1243.44317 | 2.412 4.326 6.578 6.700; 1.961 2.426 5.727 6.649 |
| VASP | supercell | pbesol | 420 eV | 88 | one point |  | −623.89187 | 2.145 2.634 6.366 6.392 |
